# Phonons of V2O5 in DFT: Nb2V6SnO21

Calculated with VASP (r²SCAN+rVV10) and phonopy.

## The displacements

| Run | Atom | Displacement (Å) | Energy above the undisplaced cell (meV) | Restoring force over displacement (eV/Å²) | Electronic steps |
| --- | --- | --- | --- | --- | --- |
| 1 | V 1 | 0.0077 0.0000 0.0184 | 9.91 | 52.334 | 16 |
| 2 | V 1 | 0.0200 0.0000 0.0000 | 4.51 | 25.557 | 15 |
| 3 | V 1 | 0.0000 0.0200 0.0000 | 5.31 | 29.322 | 15 |
| 4 | O 25 | 0.0048 0.0157 0.0114 | 3.86 | 22.223 | 15 |
| 5 | O 25 | 0.0200 0.0000 0.0000 | −0.25 | 3.339 | 15 |
| 6 | O 31 | 0.0077 0.0000 0.0184 | 8.35 | 44.796 | 15 |
| 7 | O 31 | 0.0200 0.0000 0.0000 | 0.19 | 4.013 | 15 |
| 8 | O 31 | 0.0000 0.0200 0.0000 | 0.18 | 4.366 | 15 |
| 9 | O 37 | 0.0077 0.0000 0.0184 | 1.39 | 9.898 | 15 |
| 10 | O 37 | 0.0200 0.0000 0.0000 | 4.74 | 26.734 | 15 |
| 11 | O 37 | 0.0000 0.0200 0.0000 | 1.71 | 11.932 | 15 |
| 12 | V 1 | −0.0077 0.0000 −0.0184 | 10.60 | 56.443 | 16 |
| 13 | V 1 | −0.0200 0.0000 0.0000 | 4.50 | 25.551 | 15 |
| 14 | V 1 | 0.0000 −0.0200 0.0000 | 5.62 | 31.467 | 15 |
| 15 | O 25 | −0.0048 −0.0157 −0.0114 | 4.04 | 23.383 | 15 |
| 16 | O 25 | −0.0200 0.0000 0.0000 | −0.25 | 3.346 | 15 |
| 17 | O 31 | −0.0077 0.0000 −0.0184 | 7.56 | 41.037 | 16 |
| 18 | O 31 | −0.0200 0.0000 0.0000 | 0.20 | 4.012 | 15 |
| 19 | O 31 | 0.0000 −0.0200 0.0000 | 0.33 | 4.315 | 15 |
| 20 | O 37 | −0.0077 0.0000 −0.0184 | 1.40 | 10.136 | 15 |
| 21 | O 37 | −0.0200 0.0000 0.0000 | 4.74 | 26.759 | 15 |
| 22 | O 37 | 0.0000 −0.0200 0.0000 | 1.68 | 11.166 | 15 |

## The run that the report quotes

```
DAV:  10    -0.935461025510E+03   -0.46556E-04   -0.12766E-03 13128   0.192E-01    0.915E-02
DAV:  11    -0.935460969828E+03    0.55682E-04   -0.26430E-04 12008   0.109E-01    0.379E-02
DAV:  12    -0.935460953036E+03    0.16791E-04   -0.51065E-05  9744   0.508E-02    0.227E-02
DAV:  13    -0.935460948560E+03    0.44762E-05   -0.79851E-06  5792   0.247E-02    0.158E-02
DAV:  14    -0.935460944711E+03    0.38491E-05   -0.40036E-06  5168   0.217E-02    0.104E-02
DAV:  15    -0.935460942120E+03    0.25909E-05   -0.43828E-06  5160   0.177E-02    0.661E-03
DAV:  16    -0.935460941690E+03    0.42954E-06   -0.34007E-06  5120   0.188E-02
   1 F= -.93546094E+03 E0= -.93546094E+03  d E =-.107851E-16
```

```
  FREE ENERGIE OF THE ION-ELECTRON SYSTEM (eV)
  ---------------------------------------------------
  free  energy   TOTEN  =      -935.46094169 eV

  energy  without entropy=     -935.46094169  energy(sigma->0) =     -935.46094169
 POSITION                                       TOTAL-FORCE (eV/Angst)
 -----------------------------------------------------------------------------------
      3.53517      0.00000      8.40623        -0.007664      0.061598     -0.065971
     10.60550      0.00000      8.40623         0.003787      0.012264      0.000987
      7.07033      0.00000      8.40623         0.004111     -0.018076      0.001499
      3.53517      0.00000      4.19048         0.000388      0.012353      0.011244
     10.60550      0.00000      4.19048         0.001215     -0.013308      0.004363
      7.07033      0.00000      4.19048        -0.001828      0.003124      0.000993
      3.53517      1.69801      6.38466        -0.022499     -0.017221     -0.928407
     10.60550      1.69801      6.38466         0.003619      0.000138     -0.006930
      7.07033      1.69801      6.38466         0.002983     -0.001377     -0.022451
      3.53517      1.69801      2.16890         0.002209      0.000006      0.005437
     10.60550      1.69801      2.16890        -0.002049      0.000303      0.046592
      7.07033      1.69801      2.16890         0.000534      0.000905     -0.010767
     12.37308      2.09670      8.41814        -0.002978     -0.015198     -0.047841
      8.83792      2.09670      8.41814         0.023447      0.005962      0.003063
      5.30275      2.09670      8.41814        -0.080735     -0.013344     -0.066206
      1.76758      2.09670      4.20238         0.022481      0.003488      0.011721
      8.83792      2.09670      4.20238        -0.011841      0.003762      0.000385
      5.30275      2.09670      4.20238        -0.010733      0.001227      0.007863
      3.53517      3.68647      4.22913         0.000310     -0.007708      0.006603
     10.60550      3.68647      4.22913         0.005403      0.003602      0.003953
      7.07033      3.68647      4.22913        -0.005865     -0.001581      0.000469
      3.53517      3.68647      0.01337         0.012060      0.005039      0.004098
     10.60550      3.68647      0.01337        -0.024545     -0.031268     -0.041969
      7.07033      3.68647      0.01337         0.009706     -0.007312     -0.001304
     12.37308      4.08516      6.26260         0.003006     -0.004887      0.020945
      8.83792      4.08516      6.26260         0.000082     -0.000060      0.007360
      5.30275      4.08516      6.26260        -0.003756     -0.003341      0.011437
      1.76758      4.08516      2.04685        -0.000100      0.002188      0.013228
      8.83792      4.08516      2.04685        -0.000784     -0.000184      0.004993
      5.30275      4.08516      2.04685         0.000411     -0.000478      0.011777
     12.37308      5.78317      4.24103         0.000927     -0.007819      0.000349
      8.83792      5.78317      4.24103        -0.000303     -0.001528     -0.001565
      5.30275      5.78317      4.24103        -0.000558     -0.007198     -0.000303
      1.76758      5.78317      0.02528        -0.000257      0.012159     -0.004519
      8.83792      5.78317      0.02528        -0.002107     -0.007370      0.000502
      5.30275      5.78317      0.02528         0.001369      0.000306     -0.001758
     12.37308      7.48117      6.26260        -0.000215     -0.000334      0.006534
      8.83792      7.48117      6.26260        -0.000047      0.000251      0.008906
      5.30275      7.48117      6.26260        -0.000110      0.000008      0.005258
      1.76758      7.48117      2.04685        -0.000043      0.000937      0.012348
      8.83792      7.48117      2.04685        -0.000403      0.000160      0.009072
      5.30275      7.48117      2.04685         0.000044      0.000217      0.009718
      3.53517      7.87987      4.22913        -0.000186      0.002586     -0.000351
     10.60550      7.87987      4.22913         0.002153      0.000137      0.001341
      7.07033      7.87987      4.22913        -0.002197      0.001667      0.000304
      3.53517      7.87987      0.01337         0.003591      0.001448      0.000678
     10.60550      7.87987      0.01337        -0.003544     -0.000793      0.002783
      7.07033      7.87987      0.01337        -0.000345      0.002586     -0.000395
     12.37308      9.46964      8.41814        -0.008281     -0.003609      0.000529
      8.83792      9.46964      8.41814         0.005867     -0.002984      0.000442
      5.30275      9.46964      8.41814         0.003179     -0.004266      0.000392
      1.76758      9.46964      4.20238         0.004621     -0.002901      0.000524
      8.83792      9.46964      4.20238        -0.002076     -0.002556     -0.000293
      5.30275      9.46964      4.20238        -0.002394     -0.001528     -0.000076
      3.53517      9.86833      6.38466        -0.000282     -0.004652     -0.017902
     10.60550      9.86833      6.38466         0.000621      0.000299     -0.009370
      7.07033      9.86833      6.38466         0.000111     -0.000604     -0.011044
      3.53517      9.86833      2.16890         0.000460      0.000289     -0.004091
     10.60550      9.86833      2.16890         0.000071     -0.001253     -0.006950
      7.07033      9.86833      2.16890        -0.000188      0.000006     -0.008853
      3.52743      1.71344      7.94421         0.188395      0.024423      1.149048
     10.60550      1.71344      7.96265        -0.048211     -0.004741      0.004239
      7.07033      1.71344      7.96265        -0.064903      0.011244      0.009520
      3.53517      1.71344      3.74690        -0.004275      0.002975     -0.050209
     10.60550      1.71344      3.74690        -0.011172      0.000431     -0.047901
      7.07033      1.71344      3.74690         0.015006     -0.001109      0.008600
     12.37308      4.06973      4.68461        -0.013962      0.009229     -0.026894
      8.83792      4.06973      4.68461         0.003262     -0.002981     -0.003292
      5.30275      4.06973      4.68461         0.011252      0.010220     -0.014931
      1.76758      4.06973      0.46886         0.000143     -0.051394     -0.006174
      8.83792      4.06973      0.46886         0.017068      0.018956      0.003055
      5.30275      4.06973      0.46886        -0.012708     -0.002240     -0.004834
     12.37308      7.49660      4.68461        -0.002053      0.006544     -0.005395
      8.83792      7.49660      4.68461         0.002260      0.002227     -0.002038
      5.30275      7.49660      4.68461         0.000423      0.005163     -0.001924
      1.76758      7.49660      0.46886         0.000703     -0.002945     -0.005437
      8.83792      7.49660      0.46886         0.002738      0.005679     -0.002043
      5.30275      7.49660      0.46886        -0.002730      0.002250     -0.006223
      3.53517      9.85290      7.96265         0.005121      0.024117      0.007608
     10.60550      9.85290      7.96265         0.000163     -0.011525      0.005395
      7.07033      9.85290      7.96265        -0.005860      0.009603      0.008250
      3.53517      9.85290      3.74690        -0.000825     -0.014643     -0.000847
     10.60550      9.85290      3.74690        -0.002843      0.006832      0.000400
      7.07033      9.85290      3.74690         0.003156     -0.002595      0.002656
 -----------------------------------------------------------------------------------
    total drift:                                0.000245     -0.000334     -0.005500
```

## Frequencies at the wave vectors that the supercell holds, in THz

(0.333, 0.333, 0.000): 2.45 2.47 2.63 3.76 3.82 4.18 4.30 4.73 4.94 5.64 5.89 6.52 6.54 6.82 8.62 8.63 10.16 10.37 10.38 10.57 10.85 11.66 12.00 12.05 12.44 12.47 13.05 13.26 13.49 14.39 15.25 15.59 16.74 18.15 22.63 23.89 25.34 25.70 31.98 32.02 32.14 32.24

(0.000, 0.500, 0.000): 2.47 2.58 2.58 2.89 3.14 3.53 3.54 3.74 4.71 4.77 5.83 6.56 6.65 6.82 7.89 8.47 8.56 8.57 8.63 8.81 8.98 9.45 10.49 10.64 12.15 12.26 12.78 14.26 14.44 14.67 14.82 14.89 16.09 17.65 20.90 20.90 23.62 24.51 32.60 32.88 32.90 33.21

(0.333, −0.167, 0.000): 2.66 3.38 3.43 3.79 4.09 4.40 4.90 5.01 5.50 5.79 6.27 6.78 6.96 7.09 8.80 8.84 9.74 9.93 10.07 10.51 10.94 11.21 11.99 12.06 12.40 12.67 13.20 13.31 13.50 14.51 15.45 15.70 16.85 18.24 23.79 24.30 25.62 26.57 31.25 31.31 31.39 31.40

Further known sources of error: the phonons' missing dipole–dipole term.
